# Phonons of MgH2 in DFT: Ca5Mg4H14S2

Calculated with VASP (r²SCAN+rVV10) and phonopy.

## The displacements

| Run | Atom | Displacement (Å) | Energy above the undisplaced cell (meV) | Restoring force over displacement (eV/Å²) | Electronic steps |
| --- | --- | --- | --- | --- | --- |
| 1 | H 1 | 0.0166 0.0000 0.0111 | 1.00 | 4.200 | 8 |
| 2 | Mg 65 | 0.0166 0.0000 0.0111 | 1.59 | 7.315 | 8 |
| 3 | H 1 | −0.0166 0.0000 −0.0111 | 0.96 | 4.293 | 8 |
| 4 | Mg 65 | −0.0166 0.0000 −0.0111 | 1.59 | 7.315 | 8 |

## The run that the report quotes

```
DAV:   2    -0.374075756616E+03   -0.10484E-01   -0.22461E-01   352   0.931E-01    0.910E-01
DAV:   3    -0.374052472760E+03    0.23284E-01   -0.87758E-02   328   0.557E-01    0.363E-01
DAV:   4    -0.374050542296E+03    0.19305E-02   -0.36993E-03   352   0.109E-01    0.161E-01
DAV:   5    -0.374050110058E+03    0.43224E-03   -0.36988E-04   320   0.383E-02    0.234E-02
DAV:   6    -0.374050115537E+03   -0.54795E-05   -0.51004E-05   368   0.134E-02    0.938E-03
DAV:   7    -0.374050111993E+03    0.35441E-05   -0.10741E-06   208   0.227E-03    0.275E-03
DAV:   8    -0.374050109671E+03    0.23224E-05   -0.28063E-07   200   0.102E-03
   1 F= -.37405011E+03 E0= -.37405011E+03  d E =-.124399E-15
```

```
  FREE ENERGIE OF THE ION-ELECTRON SYSTEM (eV)
  ---------------------------------------------------
  free  energy   TOTEN  =      -374.05010967 eV

  energy  without entropy=     -374.05010967  energy(sigma->0) =     -374.05010967
 POSITION                                       TOTAL-FORCE (eV/Angst)
 -----------------------------------------------------------------------------------
      0.87264     -8.05908      5.98023        -0.003356     -0.002872     -0.001549
      0.87264      0.87264      2.99011        -0.003080     -0.004087      0.000793
      0.87264      0.87264      5.98023        -0.002582     -0.002369      0.000358
      0.87264      0.87264      8.97034        -0.002446     -0.001140      0.000171
      5.33850      0.87264     11.96046        -0.001046     -0.002171     -0.000035
      5.33850     -8.05908      8.97034        -0.000544     -0.001665      0.000492
      5.33850      0.87264      5.98023        -0.000613     -0.000509      0.000202
      5.33850      0.87264      8.97034        -0.000962     -0.000862     -0.000706
      0.87264     -3.59322      5.98023        -0.011599     -0.004449     -0.007586
      0.87264     -3.59322      8.97034        -0.019445     -0.012102     -0.022860
      0.87264      5.33850      5.98023        -0.002030     -0.001645      0.002517
      0.87264     -3.59322      2.99011        -0.002440     -0.002045      0.000730
      5.33850     -3.59322      5.98023        -0.001007     -0.001413     -0.000603
      5.33850     -3.59322      8.97034         0.000230     -0.001278      0.001146
      5.33850     -3.59322     11.96046         0.001378     -0.001663      0.001540
      5.33850      5.33850      8.97034         0.000146     -0.001381     -0.002304
      1.36029     -5.82615      7.47529        -0.019001      0.013036     -0.007087
      1.36029      3.10557      4.48517         0.002207     -0.004137      0.003771
      1.36029      3.10557      7.47528         0.001674     -0.001755      0.001131
      1.36029      3.10557     10.46540        -0.001370     -0.000581      0.000151
      5.82615      3.10557     13.45551         0.002714     -0.002070      0.000684
      5.82615     -5.82615     10.46540         0.004538     -0.001215      0.002764
      5.82615      3.10557      7.47529         0.004843      0.000304     -0.002322
      5.82615      3.10557     10.46540         0.001446     -0.001801     -0.000448
      1.36029     -1.36029      7.47529         0.000943      0.001148     -0.002296
      1.36029     -1.36029     10.46540         0.001874      0.000924      0.001987
      1.36029      7.57143      7.47528         0.001753     -0.002013      0.000684
      1.36029     -1.36029      4.48517         0.001290     -0.002175      0.000332
      5.82615     -1.36029      7.47529         0.002039     -0.001381      0.000294
      5.82615     -1.36029     10.46540         0.002840     -0.002576      0.000736
      5.82615     -1.36029     13.45551         0.004961     -0.005102      0.000069
      5.82615      7.57143     10.46540         0.001574     -0.001309     -0.000507
      3.59322     -5.33850      5.98023         0.003597      0.001977     -0.002248
      3.59322     -5.33850      8.97034         0.004807      0.001702      0.001574
      3.59322      3.59322      5.98023         0.003694      0.002068      0.001190
      3.59322      3.59322      8.97034         0.002463      0.001932     -0.000579
      8.05908      3.59322     11.96046         0.001020      0.001296      0.000779
      8.05908     -5.33850      8.97034         0.001419      0.001707      0.002551
      8.05908     -5.33850     11.96046        -0.017362     -0.010525     -0.025581
      8.05908      3.59322      8.97034        -0.007893     -0.000829     -0.007937
      3.59322     -0.87264      5.98023         0.002491      0.002474     -0.000653
      3.59322     -0.87264      8.97034         0.002846      0.002827      0.000231
      3.59322     -0.87264     11.96046         0.002915      0.001678      0.000528
      3.59322     -0.87264      2.99011         0.002407      0.001174      0.000010
      8.05908     -0.87264      5.98023         0.001002      0.002204      0.000223
      8.05908     -0.87264      8.97034         0.000867      0.000965      0.000403
      8.05908     -0.87264     11.96046         0.000377     -0.000746      0.000826
      8.05908     -0.87264     14.95057         0.000097      0.000480     -0.001508
      3.10557     -7.57143      7.47529         0.001525     -0.001768     -0.000240
      3.10557      1.36029      4.48517        -0.000627      0.000789      0.000430
      3.10557      1.36029      7.47528        -0.001416      0.001968     -0.000024
      3.10557      1.36029     10.46540        -0.001877      0.002036     -0.000826
      7.57143      1.36029     13.45551        -0.001707      0.001338      0.000368
      7.57143     -7.57143     10.46540        -0.001595      0.004262      0.001664
      7.57143      1.36029      7.47528        -0.002544      0.004516     -0.002623
      7.57143      1.36029     10.46540        -0.002174      0.001159      0.000028
      3.10557     -3.10557      7.47529         0.001306      0.003585     -0.002596
      3.10557     -3.10557     10.46540         0.001111      0.002124      0.002460
      3.10557      5.82615      7.47529        -0.000737      0.001270      0.000368
      3.10557     -3.10557      4.48517        -0.001997      0.001547     -0.000765
      7.57143     -3.10557      7.47528        -0.001793      0.001595      0.000826
      7.57143     -3.10557     10.46540        -0.001258     -0.000820      0.003539
      7.57143     -3.10557     13.45551        -0.023243      0.017504     -0.007279
      7.57143      5.82615     10.46540        -0.004842      0.002785     -0.000140
      8.91510     -4.46586     13.44439         0.103350     -0.011929      0.108612
      0.00000      4.46586      4.48517         0.009719      0.003752     -0.020822
      0.00000      4.46586      7.47529         0.000907      0.001044     -0.002796
      0.00000     -4.46586      4.48517         0.009911      0.003643     -0.021120
      4.46586     -4.46586      7.47529        -0.005394      0.000443      0.000096
      4.46586     -4.46586     10.46540        -0.005238      0.000728     -0.003468
      4.46586      4.46586      7.47528        -0.005469      0.000484      0.000121
      4.46586      4.46586     10.46540        -0.000712     -0.001114      0.003288
      0.00000      0.00000      7.47529         0.003197      0.000458      0.000116
      0.00000      0.00000     10.46540         0.003554     -0.002455      0.001285
      0.00000      0.00000      1.49506         0.003210      0.000471      0.000101
      0.00000      0.00000      4.48517         0.001711      0.002069     -0.001465
      4.46586      0.00000      7.47529        -0.001437     -0.001768      0.000210
      4.46586      0.00000     10.46540        -0.001611     -0.000285      0.000090
      4.46586      0.00000     13.45551        -0.003688      0.002743     -0.000377
      4.46586      0.00000      4.48517        -0.001599     -0.000293      0.000070
      2.23293     -6.69879      5.98023        -0.001242      0.003525      0.009152
      2.23293      2.23293      2.99011        -0.006850      0.009094     -0.006230
      2.23293      2.23293      5.98023        -0.001573      0.000730     -0.002692
      2.23293      2.23293      8.97034         0.000132     -0.000974     -0.000507
      6.69879      2.23293     11.96046         0.000020      0.000858     -0.000335
      6.69879     -6.69879      8.97034        -0.001445     -0.000615     -0.002891
      6.69879      2.23293      5.98023        -0.009194     -0.011560     -0.002868
      6.69879      2.23293      8.97034         0.001122     -0.001220      0.005750
      2.23293     -2.23293      5.98023         0.001048     -0.001200      0.005672
      2.23293     -2.23293      8.97034        -0.009214     -0.011440     -0.002693
      2.23293      6.69879      5.98023        -0.001457     -0.000602     -0.002900
      2.23293     -2.23293      2.99011         0.000014      0.000862     -0.000328
      6.69879     -2.23293      5.98023         0.000152     -0.000974     -0.000528
      6.69879     -2.23293      8.97034        -0.001578      0.000756     -0.002729
      6.69879     -2.23293     11.96046        -0.006960      0.009330     -0.006205
      6.69879      6.69879      8.97034        -0.001191      0.003518      0.009142
 -----------------------------------------------------------------------------------
    total drift:                                0.000060     -0.000367     -0.000008
```

## Frequencies at the wave vectors that the supercell holds, in THz

(0.000, 0.500, 0.500): 3.34 3.34 4.84 4.84 8.52 8.52 17.76 17.76 22.65 22.65 29.98 29.98 31.51 31.51 37.37 37.37 45.03 45.03

(0.250, 0.250, −0.250): 3.89 5.51 6.11 7.90 8.61 9.30 14.61 18.38 19.15 21.91 31.63 32.17 32.84 34.97 37.24 39.42 43.35 44.80

(0.500, 0.500, 0.500): 4.57 4.57 7.23 7.23 11.31 11.31 17.12 17.12 19.06 19.06 33.30 33.30 35.02 35.02 37.16 37.16 44.19 44.19

(0.000, 0.500, 0.000): 4.70 4.70 6.06 6.06 7.01 7.01 15.29 15.29 24.15 24.15 28.89 28.89 33.16 33.16 38.32 38.32 45.07 45.07

(0.500, 0.500, 0.000): 5.12 5.12 6.17 6.17 11.76 11.76 17.86 17.86 18.62 18.62 31.85 31.85 34.39 34.39 39.59 39.59 43.27 43.27

(0.500, 0.000, 0.000): 5.32 5.32 6.58 6.58 11.03 11.03 18.81 18.81 19.15 19.15 34.02 34.02 36.70 36.70 37.25 37.25 43.08 43.08

Further known sources of error: the phonons' missing dipole–dipole term.
